# A pull to the peak of the stress for F1-1: Cs2KZn6H12Au3N6O30

Its self-consistent runs, the preliminary ones and those for corrections included. Energies and band edges depend on the cutoff and k-points, and different programs and functionals share no zero. A gap that is reported also takes in k-points off these meshes
| Program | Functional | Cutoff (eV) | Cell | Å³/atom | k-points | Energy (eV) | Band edges on its mesh (eV) | Pressure (GPa) | Largest force (eV/Å) |
| --- | --- | --- | --- | --- | --- | --- | --- | --- | --- |
| Our DFT code | r2scan+rvv10 | 500 | Cs2K1Zn6Au3N6H12O30 | 12.634 | 10 | −91862.33258 | 3.9035 6.3561 | −0.001 | 0.0062 |
| Our DFT code | r2scan+rvv10 | 500 | Cs2K1Zn6Au3N6H12O30 | 12.634 | 31 | −91862.33252 | 3.9031 6.3540 | −0.001 | 0.0062 |
| Our DFT code | r2scan+rvv10 | 500 | Cs2K1Zn6Au3N6H12O30 | 12.689 | 14 | −91862.32658 | 3.8370 6.3240 | −0.108 | 0.0015 |
| Our DFT code | r2scan+rvv10 | 500 | Cs2K1Zn6Au3N6H12O30 | 12.817 | 14 | −91862.31527 | 3.7215 6.2272 | −0.360 | 0.0017 |
| Our DFT code | r2scan+rvv10 | 500 | Cs2K1Zn6Au3N6H12O30 | 12.817 | 14 | −91862.31817 | 3.7360 6.2401 | −0.314 | 0.0011 |
| Our DFT code | r2scan+rvv10 | 500 | Cs2K1Zn6Au3N6H12O30 | 12.689 | 14 | −91862.32213 | 3.8258 6.3288 | −0.090 | 0.0015 |
| Our DFT code | r2scan+rvv10 | 500 | Cs2K1Zn6Au3N6H12O30 | 12.689 | 14 | −91862.32460 | 3.8343 6.3162 | −0.129 | 0.0020 |
| Our DFT code | r2scan+rvv10 | 500 | Cs2K1Zn6Au3N6H12O30 | 12.689 | 14 | −91862.32255 | 3.8304 6.3205 | −0.091 | 0.0009 |
| Our DFT code | r2scan+rvv10 | 500 | Cs2K1Zn6Au3N6H12O30 | 12.670 | 14 | −91862.32691 | 3.8542 6.3355 | −0.078 | 0.0018 |
| Our DFT code | r2scan+rvv10 | 500 | Cs2K1Zn6Au3N6H12O30 | 12.767 | 14 | −91862.24468 | 3.7034 6.2769 | −0.281 | 0.0007 |
| Our DFT code | r2scan+rvv10 | 500 | Cs2K1Zn6Au3N6H12O30 | 12.789 | 14 | −91862.24499 | 3.6847 6.2632 | −0.309 | 0.0014 |
| Our DFT code | r2scan+rvv10 | 500 | Cs2K1Zn6Au3N6H12O30 | 12.930 | 14 | −91862.00541 | 3.4410 6.1717 | −0.501 | 0.0019 |
| Our DFT code | r2scan+rvv10 | 500 | Cs2K1Zn6Au3N6H12O30 | 12.964 | 14 | −91862.00633 | 3.4098 6.1485 | −0.540 | 0.0012 |
| Our DFT code | r2scan+rvv10 | 500 | Cs2K1Zn6Au3N6H12O30 | 13.118 | 14 | −91861.75185 | 3.1309 6.0497 | −0.377 | 0.0016 |
| Our DFT code | r2scan+rvv10 | 500 | Cs2K1Zn6Au3N6H12O30 | 13.091 | 14 | −91861.76547 | 3.1511 6.0600 | −0.378 | 0.0012 |
| Our DFT code | r2scan+rvv10 | 500 | Cs2K1Zn6Au3N6H12O30 | 13.059 | 14 | −91861.77029 | 3.1734 6.0799 | −0.363 | 0.0016 |
| Our DFT code | r2scan+rvv10 | 500 | Cs2K1Zn6Au3N6H12O30 | 13.033 | 14 | −91861.77224 | 3.1905 6.0984 | −0.341 | 0.0014 |
| Our DFT code | r2scan+rvv10 | 500 | Cs2K1Zn6Au3N6H12O30 | 13.017 | 14 | −91861.77285 | 3.2006 6.1102 | −0.322 | 0.0022 |
| Our DFT code | r2scan+rvv10 | 500 | Cs2K1Zn6Au3N6H12O30 | 12.879 | 14 | −91862.14116 | 3.5515 6.2054 | −0.447 | 0.0017 |
| Our DFT code | r2scan+rvv10 | 500 | Cs2K1Zn6Au3N6H12O30 | 13.043 | 14 | −91861.86044 | 3.2471 6.0911 | −0.452 | 0.0020 |
| Our DFT code | r2scan+rvv10 | 500 | Cs2K1Zn6Au3N6H12O30 | 13.050 | 14 | −91861.86381 | 3.2357 6.0777 | −0.464 | 0.0005 |
| Our DFT code | r2scan+rvv10 | 500 | Cs2K1Zn6Au3N6H12O30 | 13.034 | 14 | −91861.86474 | 3.2453 6.0847 | −0.448 | 0.0017 |
| Our DFT code | r2scan+rvv10 | 500 | Cs2K1Zn6Au3N6H12O30 | 13.025 | 14 | −91861.86485 | 3.2515 6.0904 | −0.436 | 0.0005 |
| Our DFT code | r2scan+rvv10 | 500 | Cs2K1Zn6Au3N6H12O30 | 12.922 | 14 | −91862.07704 | 3.4822 6.1768 | −0.500 | 0.0020 |
| Our DFT code | r2scan+rvv10 | 500 | Cs2K1Zn6Au3N6H12O30 | 13.004 | 14 | −91861.93194 | 3.3332 6.1198 | −0.549 | 0.0004 |
| Our DFT code | r2scan+rvv10 | 500 | Cs2K1Zn6Au3N6H12O30 | 13.013 | 14 | −91861.93236 | 3.3229 6.1105 | −0.560 | 0.0021 |
